# Ordering by a cluster expansion and Monte Carlo: Al5Bi2Cl21

DFT here is VASP in r²SCAN+rVV10.

## The cells

The lattice of Al5Bi2Cl21 (F3), in its primitive cell (Å, degrees and fractional coordinates), with the shared sites' fillings Al 0.714, Bi 0.286
C2/m; a 6.208, b 6.208, c 5.989, α 93.2, β 93.2, γ 119.4
Al/Bi 0.833 0.167 0.500
Al/Bi 0.167 0.833 0.500
Cl 0.885 0.528 0.728
Cl 0.115 0.472 0.272
Cl 0.836 0.836 0.270
Cl 0.472 0.115 0.272
Cl 0.528 0.885 0.728
Cl 0.164 0.164 0.730

The last line of VASP's OSZICAR on the fine mesh, in eV for the primitive cell
O3, 56 atoms: 1 F= -.63093143E+03 E0= -.63093143E+03  d E =-.134189E-37
O4, 56 atoms: 1 F= -.63093063E+03 E0= -.63093063E+03  d E =-.738005E-30
O5, 56 atoms: 1 F= -.63088391E+03 E0= -.63088391E+03  d E =-.182966E-30
O6, 56 atoms: 1 F= -.63088114E+03 E0= -.63088114E+03  d E =-.118779E-76
F3-16, 56 atoms: 1 F= -.63087946E+03 E0= -.63087946E+03  d E =-.614902E-50
O8, 56 atoms: 1 F= -.63087343E+03 E0= -.63087343E+03  d E =-.111766E-21
O9, 56 atoms: 1 F= -.63086404E+03 E0= -.63086404E+03  d E =-.165867E-33
O10, 56 atoms: 1 F= -.63085794E+03 E0= -.63085794E+03  d E =-.201054E-22
O11, 56 atoms: 1 F= -.63082955E+03 E0= -.63082955E+03  d E =-.910530E-60
O12, 56 atoms: 1 F= -.63082269E+03 E0= -.63082269E+03  d E =-.967858E-85
O13, 56 atoms: 1 F= -.63079927E+03 E0= -.63079927E+03  d E =-.661748E-39
O14, 56 atoms: 1 F= -.63078621E+03 E0= -.63078621E+03  d E =-.255962E-54
O15, 56 atoms: 1 F= -.63077591E+03 E0= -.63077591E+03  d E =-.446707E-27

Orderings in DFT, in meV per atom from the lowest. Those without an earlier name are named O with their rank
| Ordering | Atoms | Space group | Volume (Å³/atom) | Gap in r²SCAN+rVV10 (eV) | DFT | Predicted with it left out |
| --- | --- | --- | --- | --- | --- | --- |
| F3-2 | 56 | C2 | 24.66 | 3.965 | 0.00 | 3.67 |
| F3-1 | 56 | P-1 | 24.78 | 3.864 | 0.46 | 3.64 |
| O3 | 56 | P1 | 25.13 | 4.104 | 2.55 | 3.49 |
| O4 | 56 | P1 | 25.17 | 4.089 | 2.57 | 3.48 |
| O5 | 56 | P-1 | 25.19 | 4.079 | 3.40 | 3.43 |
| O6 | 56 | P-1 | 24.72 | 3.816 | 3.45 | 3.42 |
| F3-16 | 56 | P1 | 25.10 | 4.015 | 3.48 | 3.42 |
| O8 | 56 | P1 | 25.13 | 4.176 | 3.59 | 3.41 |
| O9 | 56 | P-1 | 25.31 | 4.053 | 3.75 | 3.40 |
| O10 | 56 | P1 | 25.23 | 4.068 | 3.86 | 3.39 |
| O11 | 56 | P1 | 24.91 | 3.704 | 4.37 | 3.36 |
| O12 | 56 | P1 | 24.93 | 4.013 | 4.49 | 3.35 |
| O13 | 56 | P-1 | 25.09 | 4.093 | 4.91 | 3.32 |
| O14 | 56 | P1 | 25.16 | 4.068 | 5.14 | 3.30 |
| O15 | 56 | P1 | 25.06 | 3.810 | 5.33 | 3.29 |

## The lowest new orderings as DFT relaxed them

## Every temperature

Canonical Monte Carlo (mchammer), cooling 16 boxes of 7×12×12 cells with 2016 shared sites, for about 164 kept sweeps at each temperature. Energies are from the lowest ordering in DFT, and ± is the standard error over the boxes. Vibrations are left out. The fit's error on cells left out exceeds the spread of the DFT energies, so this doesn't show whether or where the crystal orders. The random limit has 3.42 meV per atom, and an entropy of 0.1496 k per atom, from which the rest is integrated. Its error grows on cooling, and can take it below zero
| T (K) | Energy (meV/atom) | Heat capacity (k per shared site) | Entropy (k/atom) | Free energy (meV/atom) |
| --- | --- | --- | --- | --- |
| 40000 | 3.42 ± 0.00 | 0.000 ± 0.000 | 0.1496 | −512.13 |
| 16000 | 3.42 ± 0.00 | 0.000 ± 0.000 | 0.1496 | −202.80 |
| 9000 | 3.42 ± 0.00 | 0.000 ± 0.000 | 0.1496 | −112.57 |
| 6000 | 3.42 ± 0.00 | 0.000 ± 0.000 | 0.1496 | −73.91 |
| 4000 | 3.42 ± 0.00 | 0.000 ± 0.000 | 0.1496 | −48.13 |
| 3000 | 3.42 ± 0.00 | 0.000 ± 0.000 | 0.1496 | −35.24 |
| 2400 | 3.42 ± 0.00 | 0.000 ± 0.000 | 0.1496 | −27.51 |
| 2000 | 3.42 ± 0.00 | 0.000 ± 0.000 | 0.1496 | −22.35 |
| 1700 | 3.42 ± 0.00 | 0.000 ± 0.000 | 0.1496 | −18.49 |
| 1450 | 3.42 ± 0.00 | 0.000 ± 0.000 | 0.1496 | −15.26 |
| 1200 | 3.42 ± 0.00 | 0.000 ± 0.000 | 0.1496 | −12.04 |
| 1050 | 3.42 ± 0.00 | 0.000 ± 0.000 | 0.1496 | −10.11 |
| 900 | 3.42 ± 0.00 | 0.000 ± 0.000 | 0.1496 | −8.18 |
| 780 | 3.42 ± 0.00 | 0.000 ± 0.000 | 0.1496 | −6.63 |
| 680 | 3.42 ± 0.00 | 0.000 ± 0.000 | 0.1496 | −5.34 |
| 600 | 3.42 ± 0.00 | 0.000 ± 0.000 | 0.1496 | −4.31 |
| 520 | 3.42 ± 0.00 | 0.000 ± 0.000 | 0.1496 | −3.28 |
| 450 | 3.42 ± 0.00 | 0.000 ± 0.000 | 0.1496 | −2.38 |
| 390 | 3.42 ± 0.00 | 0.000 ± 0.000 | 0.1496 | −1.60 |
| 340 | 3.42 ± 0.00 | 0.000 ± 0.000 | 0.1496 | −0.96 |
| 300 | 3.42 ± 0.00 | 0.000 ± 0.000 | 0.1496 | −0.44 |
| 260 | 3.42 ± 0.00 | 0.000 ± 0.000 | 0.1496 | 0.07 |
| 225 | 3.42 ± 0.00 | 0.000 ± 0.000 | 0.1496 | 0.52 |
| 195 | 3.42 ± 0.00 | 0.000 ± 0.000 | 0.1496 | 0.91 |
| 170 | 3.42 ± 0.00 | 0.000 ± 0.000 | 0.1496 | 1.23 |
| 145 | 3.42 ± 0.00 | 0.000 ± 0.000 | 0.1496 | 1.55 |
| 125 | 3.42 ± 0.00 | 0.000 ± 0.000 | 0.1496 | 1.81 |
| 105 | 3.42 ± 0.00 | 0.000 ± 0.000 | 0.1496 | 2.07 |
| 90 | 3.42 ± 0.00 | 0.000 ± 0.000 | 0.1496 | 2.26 |
| 75 | 3.42 ± 0.00 | 0.000 ± 0.000 | 0.1496 | 2.46 |
| 62 | 3.42 ± 0.00 | 0.000 ± 0.000 | 0.1496 | 2.62 |
| 50 | 3.42 ± 0.00 | 0.000 ± 0.000 | 0.1496 | 2.78 |
| 40 | 3.42 ± 0.00 | 0.000 ± 0.000 | 0.1496 | 2.91 |
